# Phonons of SnO2 in DFT: Si4SnPbO12

Calculated with VASP (r²SCAN+rVV10) and phonopy.

## The displacements

| Run | Atom | Displacement (Å) | Energy above the undisplaced cell (meV) | Restoring force over displacement (eV/Å²) | Electronic steps |
| --- | --- | --- | --- | --- | --- |
| 1 | O 1 | 0.0000 0.0190 0.0064 | 4.86 | 14.825 | 12 |
| 2 | O 1 | 0.0179 0.0089 0.0000 | 3.09 | 6.459 | 16 |
| 3 | O 1 | −0.0089 0.0000 −0.0179 | 5.09 | 16.446 | 17 |
| 4 | O 27 | 0.0000 0.0190 0.0064 | 4.82 | 14.758 | 18 |
| 5 | O 27 | 0.0179 0.0089 0.0000 | 6.40 | 22.475 | 35 |
| 6 | O 27 | −0.0089 0.0000 −0.0179 | 4.93 | 15.660 | 19 |
| 7 | Sn 53 | 0.0000 0.0190 0.0064 | 6.43 | 23.826 | 19 |
| 8 | Sn 53 | 0.0179 0.0089 0.0000 | 5.89 | 20.468 | 20 |
| 9 | Sn 53 | −0.0089 0.0000 −0.0179 | 8.04 | 31.216 | 12 |
| 10 | Sn 66 | 0.0000 0.0190 0.0064 | 6.54 | 23.692 | 11 |
| 11 | Sn 66 | 0.0179 0.0089 0.0000 | 6.73 | 24.725 | 11 |
| 12 | Sn 66 | −0.0089 0.0000 −0.0179 | 7.93 | 31.370 | 14 |
| 13 | O 1 | 0.0000 −0.0190 −0.0064 | 4.69 | 14.806 | 11 |
| 14 | O 1 | −0.0179 −0.0089 0.0000 | 3.12 | 6.449 | 18 |
| 15 | O 1 | 0.0089 0.0000 0.0179 | 4.93 | 15.643 | 12 |
| 16 | O 27 | 0.0000 −0.0190 −0.0064 | 4.68 | 14.798 | 20 |
| 17 | O 27 | −0.0179 −0.0089 0.0000 | 6.30 | 23.097 | 17 |
| 18 | O 27 | 0.0089 0.0000 0.0179 | 5.11 | 16.452 | 11 |
| 19 | Sn 53 | 0.0000 −0.0190 −0.0064 | 6.53 | 23.720 | 21 |
| 20 | Sn 53 | −0.0179 −0.0089 0.0000 | 5.85 | 20.480 | 17 |
| 21 | Sn 53 | 0.0089 0.0000 0.0179 | 8.05 | 31.278 | 28 |
| 22 | Sn 66 | 0.0000 −0.0190 −0.0064 | 6.54 | 23.698 | 5 |
| 23 | Sn 66 | −0.0179 −0.0089 0.0000 | 6.76 | 24.719 | 16 |
| 24 | Sn 66 | 0.0089 0.0000 0.0179 | 8.06 | 31.322 | 12 |

## The run that the report quotes

```
DAV:   8    -0.108341467880E+04    0.18235E-02   -0.41183E-03 12056   0.110E+00    0.227E+00
DAV:   9    -0.108341441203E+04    0.26677E-03   -0.16732E-03 12320   0.628E-01    0.134E+00
DAV:  10    -0.108341440344E+04    0.85919E-05   -0.10821E-03 11544   0.923E-01    0.699E-02
DAV:  11    -0.108341457601E+04   -0.17257E-03   -0.94363E-04 11864   0.571E-01    0.455E-01
DAV:  12    -0.108341459785E+04   -0.21840E-04   -0.50696E-04 10384   0.267E-01    0.411E-01
DAV:  13    -0.108341459829E+04   -0.43723E-06   -0.52335E-05  7984   0.431E-02    0.395E-01
DAV:  14    -0.108341460060E+04   -0.23146E-05   -0.46905E-06  5528   0.104E-01
   1 F= -.10834146E+04 E0= -.10834146E+04  d E =-.114136E-28
```

```
  FREE ENERGIE OF THE ION-ELECTRON SYSTEM (eV)
  ---------------------------------------------------
  free  energy   TOTEN  =     -1083.41460060 eV

  energy  without entropy=    -1083.41460060  energy(sigma->0) =    -1083.41460060
 POSITION                                       TOTAL-FORCE (eV/Angst)
 -----------------------------------------------------------------------------------
     -1.45173      1.45173     -8.00141        -0.052347      0.040799     -0.106485
     -1.45173      1.45173     -4.80084         0.007198     -0.005862      0.016837
      8.04278      6.19899     -1.60028         0.011286     -0.003189      0.001044
      3.29552      6.19899     -8.00141         0.006767     -0.006347     -0.005756
      3.29552     10.94625     -4.80084         0.004674     -0.003670      0.001393
      3.29552     10.94625     -1.60028         0.002392     -0.002308      0.009388
      3.29552     10.94625      1.60028         0.012275     -0.022571     -0.082389
     -1.45173      6.19899     -4.80084         0.003674     -0.003264      0.003837
     -1.45173      6.19899     -1.60028         0.004752     -0.006886      0.002777
      8.04278     10.94625      1.60028         0.004945     -0.003870     -0.004355
     -1.45173      6.19899     -8.00141        -0.000098      0.003985     -0.001919
      3.29552      6.19899     -4.80084         0.002723     -0.006085      0.004538
      3.29552      6.19899     -1.60028        -0.002118     -0.000982     -0.003387
     -3.29552      3.29552     -8.00141         0.002311     -0.012234     -0.078570
      6.19899      8.04278     -4.80084        -0.003731      0.004459      0.009275
      6.19899      8.04278     -1.60028        -0.001944      0.003860      0.000760
      6.19899      8.04278      1.60028        -0.002128      0.003917     -0.003951
      1.45173      3.29552     -8.00141         0.004110      0.004861      0.001975
      1.45173      3.29552     -4.80084         0.000881      0.001167      0.016555
      1.45173      3.29552     -1.60028        -0.066803      0.058035     -0.121673
     -3.29552      8.04278     -4.80084        -0.008767      0.006627     -0.004139
      6.19899     12.79004     -1.60028        -0.004824      0.001676      0.004057
      6.19899     12.79004      1.60028         0.000581      0.001803     -0.006568
      1.45173      8.04278      1.60028        -0.006558      0.011639     -0.002246
      1.45173      8.04278     -4.80084        -0.001503     -0.000070      0.001661
      1.45173      8.04278     -1.60028        -0.003151      0.003705      0.003333
      3.82536      3.82536     -0.00000        -0.042778     -0.034098     -0.035659
     -0.92189      3.82536     -6.40113         0.007809      0.009876      0.014340
     -0.92189      3.82536     -3.20056         0.008489     -0.002873      0.013548
      8.57262      8.57262     -0.00000         0.002428     -0.006306     -0.016470
      3.82536     13.31988     -6.40113         0.004819      0.004594     -0.001331
      3.82536      3.82536     -6.40113        -0.006448     -0.006925      0.002173
      3.82536      3.82536     -3.20056        -0.018583     -0.015896      0.006204
     -0.92189      8.57262     -6.40113        -0.005149     -0.007626     -0.016575
     -0.92189      8.57262     -3.20056        -0.003555     -0.015083      0.010928
     -0.92189      8.57262     -0.00000         0.000649     -0.000469      0.002690
      3.82536      8.57262      0.00000        -0.003968      0.004110      0.004166
      3.82536      8.57262     -6.40113        -0.010535     -0.003875      0.003863
      3.82536      8.57262     -3.20056        -0.003383     -0.002402      0.003385
      0.92189      0.92189     -0.00000        -0.036469     -0.027884     -0.034349
      5.66915      5.66915     -6.40113        -0.011651     -0.008387      0.006019
      5.66915      5.66915     -3.20056         0.000410     -0.000096      0.002467
      5.66915      5.66915     -0.00000         0.011444      0.010990     -0.000818
      0.92189     10.41641     -6.40113         0.008979      0.000416     -0.016466
      0.92189     10.41641     -3.20056         0.014911      0.004673      0.013290
      0.92189     10.41641     -0.00000         0.015224      0.017881      0.015497
     -3.82536      5.66915     -6.40113         0.003535      0.010634      0.003684
      5.66915     10.41641     -3.20056         0.002984      0.003622      0.003823
      5.66915     10.41641     -0.00000        -0.003293      0.003275      0.004288
      0.92189      5.66915     -0.00000         0.001818     -0.001393     -0.016163
      0.92189      5.66915     -6.40113         0.008272      0.006245      0.001820
      0.92189      5.66915     -3.20056         0.003343     -0.008985      0.011459
      0.00000      4.74726      1.60028         0.025566     -0.022335      0.017557
      4.74726      9.49451     -4.80084         0.003636     -0.002882     -0.006150
      4.74726      9.49451     -1.60028         0.000106     -0.001826     -0.006413
      4.74726      9.49451      1.60028         0.026440     -0.020435      0.016355
      0.00000      4.74726     -8.00141        -0.024669     -0.029760     -0.005762
     -0.00000      4.74726     -4.80084        -0.008970      0.000322     -0.022845
     -0.00000      4.74726     -1.60028        -0.046330      0.048376     -0.001900
      4.74726      4.74726     -8.00141         0.003215      0.000197      0.023609
      4.74726      4.74726     -4.80084         0.008410      0.008796     -0.016144
      4.74726      4.74726     -1.60028         0.005697     -0.001154      0.025200
      0.00000      9.49451      1.60028        -0.021855     -0.028851     -0.006767
      0.00000      9.49451     -4.80084        -0.045281      0.048787     -0.001181
      0.00000      9.49451     -1.60028        -0.012055      0.000890     -0.019503
      2.36476      2.37363     -0.01793         0.200541      0.022560      0.600742
     -2.37363      2.37363     -6.40113         0.019703     -0.008148     -0.110527
      7.12089      7.12089     -3.20056        -0.008870     -0.001921     -0.013687
      7.12089      7.12089      0.00000        -0.009794     -0.002569      0.005189
      2.37363     11.86814     -6.40113        -0.010728     -0.005052      0.005143
      2.37363     11.86814     -3.20056        -0.005722     -0.002873     -0.013525
      2.37363      2.37363     -3.20056         0.018471     -0.009919     -0.112686
     -2.37363      7.12089     -6.40113         0.003313     -0.008188      0.003690
     -2.37363      7.12089     -3.20056         0.005827      0.006909     -0.004946
      7.12089     11.86814      0.00000         0.001150      0.001444      0.002112
      2.37363      7.12089     -0.00000         0.004742     -0.006851      0.001279
      2.37363      7.12089     -6.40113         0.000155      0.003611      0.003775
      2.37363      7.12089     -3.20056         0.003404      0.007662     -0.004418
 -----------------------------------------------------------------------------------
    total drift:                                0.001362      0.000630      0.000400
```

## Frequencies at the wave vectors that the supercell holds, in THz

(−0.231, −0.308, −0.385): 2.91 3.92 5.11 5.65 6.64 7.08 7.20 7.53 9.24 9.76 15.05 15.38 15.76 16.47 17.98 18.70 22.11 22.45

(−0.308, −0.077, 0.154): 3.16 3.46 5.83 5.98 6.51 7.30 7.71 7.87 8.36 9.84 15.92 16.04 16.24 17.23 18.10 20.03 20.34 22.30

(−0.077, 0.231, −0.462): 3.24 3.68 4.06 4.47 5.94 6.01 7.45 7.67 10.40 10.58 14.15 14.26 15.68 15.95 18.30 18.35 22.72 22.88

(0.462, −0.385, −0.231): 3.48 3.74 5.07 5.66 7.25 7.48 7.78 8.11 9.35 9.73 14.76 15.63 16.87 16.93 18.23 18.91 21.49 21.68

(−0.385, 0.154, −0.308): 3.49 4.11 4.83 5.79 6.89 7.47 7.90 8.66 8.94 9.33 14.95 15.88 16.58 16.82 18.37 19.50 21.17 21.89

(−0.154, 0.462, 0.077): 3.79 4.14 4.87 5.04 6.15 6.38 7.08 7.21 9.83 10.06 14.65 14.68 15.56 15.80 18.63 18.76 22.51 22.63
